# A search for the voltage window for S1: K3CrB2O6

Its self-consistent runs, the preliminary ones and those for corrections included. Energies and band edges depend on the cutoff and k-points, and different programs and functionals share no zero
| Program | Functional | Cutoff (eV) | Cell | Å³/atom | k-points | Energy (eV) | Pressure (GPa) | Largest force (eV/Å) |
| --- | --- | --- | --- | --- | --- | --- | --- | --- |
| VASP | r2scan+rvv10 (spin) | 500 | K6B6O12 | 14.205 | 6 | −221.92091 |  | 0.1234 |
| VASP | r2scan+rvv10 | 600 | K6B6O12 | 13.740 | 6 | −221.97151 | 0.033 | 0.0063 |
| VASP | r2scan+rvv10 | 600 | K6B6O12 | 13.740 | 14 | −221.97269 | 0.030 | 0.0065 |
| VASP | r2scan+rvv10 (spin) | 500 | K2Cr2O4 | 12.026 | 14 | −90.05021 |  | 0.0015 |
| VASP | r2scan+rvv10 (spin) | 600 | K2Cr2O4 | 11.861 | 10 | −90.08221 | −0.075 | 0.0049 |
| VASP | r2scan+rvv10 | 500 | K2Cr2O4 | 11.861 | 14 | −85.34917 |  | 0.1841 |
| VASP | r2scan+rvv10 (spin) | 500 | K2Cr2O4 | 11.861 | 14 | −90.05726 |  | 0.0080 |
| VASP | r2scan+rvv10 (spin) | 500 | K2Cr2O4 | 11.861 | 14 | −90.05810 |  | 0.0057 |
| VASP | r2scan+rvv10 (spin) | 500 | K4Cr4O8 | 11.861 | 16 | −180.15226 |  | 0.1152 |
| VASP | r2scan+rvv10 (spin) | 500 | K4Cr4O8 | 11.861 | 16 | −180.15258 |  | 0.1160 |
| VASP | r2scan+rvv10 (spin) | 600 | K4Cr4O8 | 11.800 | 8 | −180.22134 | −0.050 | 0.0036 |
| VASP | r2scan+rvv10 (spin) | 500 | K8B4O10 | 15.237 | 8 | −202.26696 |  | 0.0959 |
| VASP | r2scan+rvv10 | 600 | K8B4O10 | 14.859 | 6 | −202.33185 | 0.004 | 0.0274 |
| VASP | r2scan+rvv10 | 600 | K8B4O10 | 14.859 | 24 | −202.33221 | −0.004 | 0.0273 |
| VASP | r2scan+rvv10 (spin) | 500 | K12B4O12 | 16.695 | 6 | −256.01108 |  | 0.1212 |
| VASP | r2scan+rvv10 | 600 | K12B4O12 | 16.081 | 6 | −256.32852 | −0.029 | 0.0339 |
| VASP | r2scan+rvv10 | 600 | K12B4O12 | 16.086 | 6 | −256.32789 | −0.007 | 0.0164 |
| VASP | r2scan+rvv10 | 600 | K12B4O12 | 16.086 | 20 | −256.32863 | −0.045 | 0.0161 |
| VASP | r2scan+rvv10 (spin) | 500 | K1Cr1O2 | 12.046 | 14 | −45.01733 |  | 0.0056 |
| VASP | r2scan+rvv10 (spin) | 600 | K1Cr1O2 | 11.882 | 10 | −45.03441 | −0.053 | 0.0054 |
| VASP | r2scan+rvv10 | 500 | K1Cr1O2 | 11.882 | 14 | −42.66443 |  | 0.1245 |
| VASP | r2scan+rvv10 (spin) | 500 | K1Cr1O2 | 11.882 | 14 | −45.02167 |  | 0.0092 |
| VASP | r2scan+rvv10 (spin) | 500 | K2Cr2O4 | 11.882 | 18 | −90.06173 |  | 0.1213 |
| VASP | r2scan+rvv10 (spin) | 500 | K2Cr2O4 | 11.882 | 10 | −90.04261 |  | 0.0056 |
| VASP | r2scan+rvv10 (spin) | 500 | K1Cr1O2 | 11.882 | 20 | −45.02059 |  | 0.0086 |
| VASP | r2scan+rvv10 (spin) | 500 | K2Cr2O4 | 11.882 | 21 | −90.06045 |  | 0.1160 |
| VASP | r2scan+rvv10 (spin) | 500 | K4Cr4O8 | 11.882 | 21 | −180.12334 |  | 0.1160 |
| VASP | r2scan+rvv10 (spin) | 500 | K1Cr1O2 | 11.882 | 35 | −45.02120 |  | 0.0101 |
| VASP | r2scan+rvv10 (spin) | 600 | K2Cr2O4 | 11.827 | 13 | −90.09607 | −0.157 | 0.0031 |
| VASP | r2scan+rvv10 (spin) | 500 | Cr4O6 | 9.773 | 13 | −125.14555 |  | 0.0436 |
| VASP | r2scan+rvv10 (spin) | 600 | Cr4O6 | 9.686 | 10 | −125.20748 | 0.102 | 0.0005 |
| VASP | r2scan+rvv10 | 500 | Cr4O6 | 9.686 | 13 | −117.00098 |  | 1.2994 |
| VASP | r2scan+rvv10 (spin) | 500 | Cr4O6 | 9.686 | 13 | −125.14691 |  | 0.0029 |
| VASP | r2scan+rvv10 (spin) | 500 | Cr4O6 | 9.686 | 13 | −125.13954 |  | 0.4577 |
| VASP | r2scan+rvv10 (spin) | 500 | Cr4O6 | 9.686 | 13 | −125.25606 |  | 0.2017 |
| VASP | r2scan+rvv10 (spin) | 500 | Cr4O6 | 9.686 | 13 | −125.39213 |  | 0.3998 |
| VASP | r2scan+rvv10 (spin) | 500 | Cr8O12 | 9.686 | 16 | −250.62409 |  | 0.5019 |
| VASP | r2scan+rvv10 (spin) | 600 | Cr4O6 | 9.569 | 10 | −125.51719 | 0.011 | 0.0075 |
| VASP | r2scan+rvv10 (spin) | 600 | Cr8O12 | 9.587 | 8 | −250.88161 | 0.010 | 0.0080 |
| VASP | r2scan+rvv10 (spin) | 500 | K8Cr4O16 | 16.925 | 6 | −284.39742 |  | 0.3040 |
| VASP | r2scan+rvv10 | 600 | K8Cr4O16 | 15.991 | 5 | −284.65547 | 0.025 | 0.0145 |
| VASP | r2scan+rvv10 | 600 | K8Cr4O16 | 15.991 | 16 | −284.65645 | −0.030 | 0.0150 |
